# Phonons of F1-1 in DFT: Ge2Bi3Sb3F32

Calculated with VASP (r²SCAN+rVV10) and phonopy.

## The displacements

| Run | Atom | Displacement (Å) | Energy above the undisplaced cell (meV) | Restoring force over displacement (eV/Å²) | Electronic steps |
| --- | --- | --- | --- | --- | --- |
| 1 | F 1 | 0.0094 −0.0177 −0.0000 | 1.35 | 7.077 | 16 |
| 2 | F 1 | 0.0104 −0.0004 −0.0171 | 2.33 | 11.523 | 5 |
| 3 | F 1 | 0.0101 0.0121 0.0123 | 5.76 | 28.141 | 31 |
| 4 | F 3 | 0.0094 −0.0177 −0.0000 | 1.05 | 10.083 | 50 |
| 5 | F 3 | 0.0104 −0.0004 −0.0171 | 2.31 | 12.137 | 17 |
| 6 | F 3 | 0.0101 0.0121 0.0123 | 2.92 | 14.825 | 24 |
| 7 | F 5 | 0.0094 −0.0177 −0.0000 | 4.28 | 20.701 | 15 |
| 8 | F 5 | 0.0104 −0.0004 −0.0171 | 3.71 | 17.728 | 17 |
| 9 | F 5 | 0.0101 0.0121 0.0123 | 0.43 | 3.023 | 16 |
| 10 | F 7 | 0.0094 −0.0177 −0.0000 | 1.10 | 6.579 | 28 |
| 11 | F 7 | 0.0104 −0.0004 −0.0171 | 0.61 | 6.912 | 22 |
| 12 | F 7 | 0.0101 0.0121 0.0123 | 1.52 | 8.186 | 27 |
| 13 | F 9 | 0.0094 −0.0177 −0.0000 | 2.38 | 11.308 | 33 |
| 14 | F 9 | 0.0104 −0.0004 −0.0171 | 1.51 | 8.075 | 24 |
| 15 | F 9 | 0.0101 0.0121 0.0123 | 0.03 | 4.664 | 25 |
| 16 | F 11 | 0.0094 −0.0177 −0.0000 | 1.64 | 7.267 | 17 |
| 17 | F 11 | 0.0104 −0.0004 −0.0171 | 1.18 | 6.759 | 20 |
| 18 | F 11 | 0.0101 0.0121 0.0123 | 1.12 | 7.010 | 21 |
| 19 | F 13 | 0.0094 −0.0177 −0.0000 | 1.66 | 8.151 | 20 |
| 20 | F 13 | 0.0104 −0.0004 −0.0171 | 0.78 | 5.360 | 30 |
| 21 | F 13 | 0.0101 0.0121 0.0123 | 1.72 | 7.749 | 20 |
| 22 | F 15 | 0.0094 −0.0177 −0.0000 | 1.82 | 6.613 | 25 |
| 23 | F 15 | 0.0104 −0.0004 −0.0171 | 1.91 | 8.554 | 24 |
| 24 | F 15 | 0.0101 0.0121 0.0123 | 2.45 | 13.613 | 15 |
| 25 | F 17 | 0.0094 −0.0177 −0.0000 | 0.59 | 2.061 | 37 |
| 26 | F 17 | 0.0104 −0.0004 −0.0171 | 0.52 | 3.924 | 18 |
| 27 | F 17 | 0.0101 0.0121 0.0123 | 2.36 | 11.577 | 19 |
| 28 | F 19 | 0.0094 −0.0177 −0.0000 | 1.79 | 9.323 | 22 |
| 29 | F 19 | 0.0104 −0.0004 −0.0171 | 1.53 | 6.733 | 62 |
| 30 | F 19 | 0.0101 0.0121 0.0123 | 1.90 | 6.374 | 38 |
| 31 | F 21 | 0.0094 −0.0177 −0.0000 | 1.74 | 7.816 | 16 |
| 32 | F 21 | 0.0104 −0.0004 −0.0171 | 2.60 | 12.415 | 23 |
| 33 | F 21 | 0.0101 0.0121 0.0123 | 2.19 | 14.529 | 21 |
| 34 | F 23 | 0.0094 −0.0177 −0.0000 | 1.31 | 6.185 | 19 |
| 35 | F 23 | 0.0104 −0.0004 −0.0171 | 0.05 | 5.992 | 35 |
| 36 | F 23 | 0.0101 0.0121 0.0123 | 2.22 | 12.745 | 25 |
| 37 | F 25 | 0.0094 −0.0177 −0.0000 | 2.23 | 12.974 | 18 |
| 38 | F 25 | 0.0104 −0.0004 −0.0171 | 1.42 | 7.508 | 58 |
| 39 | F 25 | 0.0101 0.0121 0.0123 | 0.81 | 4.909 | 31 |
| 40 | F 27 | 0.0094 −0.0177 −0.0000 | 1.18 | 6.592 | 65 |
| 41 | F 27 | 0.0104 −0.0004 −0.0171 | 1.69 | 11.180 | 33 |
| 42 | F 27 | 0.0101 0.0121 0.0123 | 0.90 | 5.625 | 35 |
| 43 | F 29 | 0.0094 −0.0177 −0.0000 | 2.84 | 13.799 | 5 |
| 44 | F 29 | 0.0104 −0.0004 −0.0171 | 2.36 | 12.341 | 16 |
| 45 | F 29 | 0.0101 0.0121 0.0123 | 0.28 | 3.325 | 21 |
| 46 | F 31 | 0.0094 −0.0177 −0.0000 | 1.61 | 6.413 | 15 |
| 47 | F 31 | 0.0104 −0.0004 −0.0171 | 1.67 | 7.187 | 35 |
| 48 | F 31 | 0.0101 0.0121 0.0123 | 2.03 | 9.520 | 21 |
| 49 | F 33 | 0.0094 −0.0177 −0.0000 | 1.88 | 10.011 | 18 |
| 50 | F 33 | 0.0104 −0.0004 −0.0171 | 2.26 | 11.497 | 16 |
| 51 | F 33 | 0.0101 0.0121 0.0123 | 3.19 | 14.672 | 21 |
| 52 | F 35 | 0.0094 −0.0177 −0.0000 | 3.69 | 16.023 | 25 |
| 53 | F 35 | 0.0104 −0.0004 −0.0171 | 1.48 | 6.777 | 29 |
| 54 | F 35 | 0.0101 0.0121 0.0123 | 1.14 | 4.658 | 21 |
| 55 | F 37 | 0.0094 −0.0177 −0.0000 | 2.23 | 11.174 | 16 |
| 56 | F 37 | 0.0104 −0.0004 −0.0171 | 2.17 | 10.464 | 36 |
| 57 | F 37 | 0.0101 0.0121 0.0123 | 1.27 | 4.399 | 80 |
| 58 | F 39 | 0.0094 −0.0177 −0.0000 | 1.87 | 9.001 | 20 |
| 59 | F 39 | 0.0104 −0.0004 −0.0171 | 0.68 | 7.155 | 38 |
| 60 | F 39 | 0.0101 0.0121 0.0123 | 1.31 | 6.719 | 22 |
| 61 | F 41 | 0.0094 −0.0177 −0.0000 | 1.68 | 8.585 | 16 |
| 62 | F 41 | 0.0104 −0.0004 −0.0171 | 2.09 | 9.907 | 18 |
| 63 | F 41 | 0.0101 0.0121 0.0123 | 3.73 | 17.232 | 20 |
| 64 | F 43 | 0.0094 −0.0177 −0.0000 | 1.47 | 8.100 | 44 |
| 65 | F 43 | 0.0104 −0.0004 −0.0171 | 2.20 | 10.505 | 19 |
| 66 | F 43 | 0.0101 0.0121 0.0123 | 1.90 | 9.949 | 5 |
| 67 | F 45 | 0.0094 −0.0177 −0.0000 | 2.41 | 10.788 | 31 |
| 68 | F 45 | 0.0104 −0.0004 −0.0171 | 3.50 | 16.198 | 21 |
| 69 | F 45 | 0.0101 0.0121 0.0123 | 2.46 | 22.201 | 30 |
| 70 | F 47 | 0.0094 −0.0177 −0.0000 | 1.34 | 8.028 | 23 |
| 71 | F 47 | 0.0104 −0.0004 −0.0171 | 0.35 | 4.918 | 18 |
| 72 | F 47 | 0.0101 0.0121 0.0123 | 1.60 | 7.736 | 30 |
| 73 | F 49 | 0.0094 −0.0177 −0.0000 | 3.03 | 14.634 | 16 |
| 74 | F 49 | 0.0104 −0.0004 −0.0171 | 2.29 | 10.194 | 29 |
| 75 | F 49 | 0.0101 0.0121 0.0123 | 0.24 | 2.862 | 24 |
| 76 | F 51 | 0.0094 −0.0177 −0.0000 | 1.89 | 8.651 | 17 |
| 77 | F 51 | 0.0104 −0.0004 −0.0171 | 2.21 | 11.084 | 18 |
| 78 | F 51 | 0.0101 0.0121 0.0123 | 0.12 | 7.456 | 24 |
| 79 | F 53 | 0.0094 −0.0177 −0.0000 | 1.83 | 9.807 | 20 |
| 80 | F 53 | 0.0104 −0.0004 −0.0171 | 3.12 | 16.668 | 15 |
| 81 | F 53 | 0.0101 0.0121 0.0123 | 4.72 | 22.844 | 23 |
| 82 | F 55 | 0.0094 −0.0177 −0.0000 | 1.51 | 7.028 | 5 |
| 83 | F 55 | 0.0104 −0.0004 −0.0171 | 1.17 | 4.595 | 17 |
| 84 | F 55 | 0.0101 0.0121 0.0123 | 3.04 | 15.561 | 19 |
| 85 | F 57 | 0.0094 −0.0177 −0.0000 | 1.79 | 10.860 | 79 |
| 86 | F 57 | 0.0104 −0.0004 −0.0171 | 1.88 | 8.253 | 20 |
| 87 | F 57 | 0.0101 0.0121 0.0123 | 0.91 | 3.454 | 21 |
| 88 | F 59 | 0.0094 −0.0177 −0.0000 | 2.06 | 10.970 | 29 |
| 89 | F 59 | 0.0104 −0.0004 −0.0171 | 3.05 | 13.945 | 14 |
| 90 | F 59 | 0.0101 0.0121 0.0123 | 0.62 | 3.958 | 30 |
| 91 | F 61 | 0.0094 −0.0177 −0.0000 | 2.96 | 14.329 | 5 |
| 92 | F 61 | 0.0104 −0.0004 −0.0171 | 2.26 | 10.634 | 5 |
| 93 | F 61 | 0.0101 0.0121 0.0123 | 0.62 | 2.642 | 73 |
| 94 | F 63 | 0.0094 −0.0177 −0.0000 | 1.47 | 6.323 | 19 |
| 95 | F 63 | 0.0104 −0.0004 −0.0171 | 3.02 | 13.501 | 30 |
| 96 | F 63 | 0.0101 0.0121 0.0123 | 1.16 | 5.880 | 35 |
| 97 | Ge 65 | 0.0094 −0.0177 −0.0000 | 6.82 | 33.798 | 19 |
| 98 | Ge 65 | 0.0104 −0.0004 −0.0171 | 6.97 | 35.472 | 5 |
| 99 | Ge 65 | 0.0101 0.0121 0.0123 | 8.63 | 42.558 | 5 |
| 100 | Ge 67 | 0.0094 −0.0177 −0.0000 | 8.31 | 40.853 | 19 |
| 101 | Ge 67 | 0.0104 −0.0004 −0.0171 | 8.14 | 40.287 | 16 |
| 102 | Ge 67 | 0.0101 0.0121 0.0123 | 6.02 | 29.707 | 45 |
| 103 | Sb 69 | 0.0094 −0.0177 −0.0000 | 9.40 | 49.741 | 27 |
| 104 | Sb 69 | 0.0104 −0.0004 −0.0171 | 10.26 | 52.240 | 13 |
| 105 | Sb 69 | 0.0101 0.0121 0.0123 | 10.10 | 50.525 | 24 |
| 106 | Sb 71 | 0.0094 −0.0177 −0.0000 | 10.24 | 51.501 | 19 |
| 107 | Sb 71 | 0.0104 −0.0004 −0.0171 | 10.43 | 50.923 | 15 |
| 108 | Sb 71 | 0.0101 0.0121 0.0123 | 8.77 | 44.676 | 33 |
| 109 | Sb 73 | 0.0094 −0.0177 −0.0000 | 9.69 | 46.880 | 84 |
| 110 | Sb 73 | 0.0104 −0.0004 −0.0171 | 9.28 | 52.421 | 26 |
| 111 | Sb 73 | 0.0101 0.0121 0.0123 | 10.03 | 50.104 | 22 |
| 112 | Bi 75 | 0.0094 −0.0177 −0.0000 | 3.20 | 13.137 | 29 |
| 113 | Bi 75 | 0.0104 −0.0004 −0.0171 | 1.87 | 11.039 | 55 |
| 114 | Bi 75 | 0.0101 0.0121 0.0123 | 2.47 | 14.545 | 23 |
| 115 | Bi 77 | 0.0094 −0.0177 −0.0000 | 2.62 | 12.545 | 32 |
| 116 | Bi 77 | 0.0104 −0.0004 −0.0171 | 2.84 | 12.436 | 35 |
| 117 | Bi 77 | 0.0101 0.0121 0.0123 | 3.04 | 13.285 | 31 |
| 118 | Bi 79 | 0.0094 −0.0177 −0.0000 | 2.11 | 12.465 | 24 |
| 119 | Bi 79 | 0.0104 −0.0004 −0.0171 | 2.43 | 10.878 | 15 |
| 120 | Bi 79 | 0.0101 0.0121 0.0123 | 2.70 | 12.516 | 39 |
| 121 | F 1 | −0.0094 0.0177 0.0000 | 1.41 | 7.041 | 23 |
| 122 | F 1 | −0.0104 0.0004 0.0171 | −0.19 | 12.238 | 19 |
| 123 | F 1 | −0.0101 −0.0121 −0.0123 | 5.27 | 25.301 | 22 |
| 124 | F 3 | −0.0094 0.0177 0.0000 | 2.14 | 9.706 | 38 |
| 125 | F 3 | −0.0104 0.0004 0.0171 | 2.37 | 11.533 | 16 |
| 126 | F 3 | −0.0101 −0.0121 −0.0123 | 3.35 | 15.871 | 16 |
| 127 | F 5 | −0.0094 0.0177 0.0000 | 3.89 | 18.925 | 27 |
| 128 | F 5 | −0.0104 0.0004 0.0171 | 3.00 | 16.349 | 17 |
| 129 | F 5 | −0.0101 −0.0121 −0.0123 | 0.63 | 3.063 | 27 |
| 130 | F 7 | −0.0094 0.0177 0.0000 | 1.49 | 6.556 | 24 |
| 131 | F 7 | −0.0104 0.0004 0.0171 | 1.37 | 6.942 | 21 |
| 132 | F 7 | −0.0101 −0.0121 −0.0123 | 1.75 | 8.560 | 5 |
| 133 | F 9 | −0.0094 0.0177 0.0000 | 2.15 | 10.668 | 22 |
| 134 | F 9 | −0.0104 0.0004 0.0171 | 1.98 | 8.191 | 17 |
| 135 | F 9 | −0.0101 −0.0121 −0.0123 | 1.07 | 4.796 | 17 |
| 136 | F 11 | −0.0094 0.0177 0.0000 | 1.39 | 7.179 | 16 |
| 137 | F 11 | −0.0104 0.0004 0.0171 | 0.61 | 6.715 | 20 |
| 138 | F 11 | −0.0101 −0.0121 −0.0123 | 1.79 | 6.895 | 38 |
| 139 | F 13 | −0.0094 0.0177 0.0000 | 1.49 | 8.552 | 39 |
| 140 | F 13 | −0.0104 0.0004 0.0171 | 1.04 | 5.258 | 32 |
| 141 | F 13 | −0.0101 −0.0121 −0.0123 | 1.52 | 7.790 | 17 |
| 142 | F 15 | −0.0094 0.0177 0.0000 | 1.09 | 6.449 | 15 |
| 143 | F 15 | −0.0104 0.0004 0.0171 | 1.33 | 8.301 | 27 |
| 144 | F 15 | −0.0101 −0.0121 −0.0123 | 3.01 | 15.415 | 54 |
| 145 | F 17 | −0.0094 0.0177 0.0000 | −1.10 | 2.161 | 34 |
| 146 | F 17 | −0.0104 0.0004 0.0171 | 0.86 | 3.863 | 26 |
| 147 | F 17 | −0.0101 −0.0121 −0.0123 | 2.32 | 11.635 | 5 |
| 148 | F 19 | −0.0094 0.0177 0.0000 | 1.90 | 9.029 | 25 |
| 149 | F 19 | −0.0104 0.0004 0.0171 | 1.32 | 6.865 | 20 |
| 150 | F 19 | −0.0101 −0.0121 −0.0123 | 1.16 | 6.365 | 60 |
| 151 | F 21 | −0.0094 0.0177 0.0000 | 1.34 | 7.672 | 45 |
| 152 | F 21 | −0.0104 0.0004 0.0171 | 2.41 | 12.012 | 14 |
| 153 | F 21 | −0.0101 −0.0121 −0.0123 | 3.29 | 15.432 | 24 |
| 154 | F 23 | −0.0094 0.0177 0.0000 | 1.20 | 6.051 | 33 |
| 155 | F 23 | −0.0104 0.0004 0.0171 | 1.40 | 6.044 | 16 |
| 156 | F 23 | −0.0101 −0.0121 −0.0123 | 2.48 | 13.312 | 64 |
| 157 | F 25 | −0.0094 0.0177 0.0000 | 3.08 | 14.055 | 16 |
| 158 | F 25 | −0.0104 0.0004 0.0171 | 1.85 | 7.713 | 17 |
| 159 | F 25 | −0.0101 −0.0121 −0.0123 | 1.11 | 4.886 | 15 |
| 161 | F 27 | −0.0104 0.0004 0.0171 | 2.69 | 12.166 | 45 |
| 162 | F 27 | −0.0101 −0.0121 −0.0123 | 1.41 | 5.783 | 5 |
| 163 | F 29 | −0.0094 0.0177 0.0000 | 1.73 | 13.128 | 30 |
| 164 | F 29 | −0.0104 0.0004 0.0171 | 2.73 | 12.774 | 15 |
| 165 | F 29 | −0.0101 −0.0121 −0.0123 | 0.71 | 3.355 | 23 |
| 166 | F 31 | −0.0094 0.0177 0.0000 | 1.16 | 6.496 | 17 |
| 167 | F 31 | −0.0104 0.0004 0.0171 | 1.30 | 7.110 | 68 |
| 168 | F 31 | −0.0101 −0.0121 −0.0123 | 1.97 | 9.331 | 29 |
| 169 | F 33 | −0.0094 0.0177 0.0000 | 2.06 | 10.397 | 42 |
| 170 | F 33 | −0.0104 0.0004 0.0171 | 2.11 | 12.205 | 32 |
| 171 | F 33 | −0.0101 −0.0121 −0.0123 | 2.58 | 13.534 | 18 |
| 172 | F 35 | −0.0094 0.0177 0.0000 | 2.96 | 14.730 | 22 |
| 173 | F 35 | −0.0104 0.0004 0.0171 | 0.91 | 6.528 | 26 |
| 174 | F 35 | −0.0101 −0.0121 −0.0123 | 1.25 | 4.735 | 26 |
| 175 | F 37 | −0.0094 0.0177 0.0000 | 2.44 | 12.002 | 25 |
| 176 | F 37 | −0.0104 0.0004 0.0171 | 2.23 | 11.297 | 16 |
| 177 | F 37 | −0.0101 −0.0121 −0.0123 | 0.87 | 4.593 | 31 |
| 178 | F 39 | −0.0094 0.0177 0.0000 | 1.92 | 9.186 | 17 |
| 179 | F 39 | −0.0104 0.0004 0.0171 | 1.57 | 7.267 | 19 |
| 180 | F 39 | −0.0101 −0.0121 −0.0123 | 1.41 | 6.847 | 5 |
| 181 | F 41 | −0.0094 0.0177 0.0000 | 1.83 | 8.837 | 41 |
| 182 | F 41 | −0.0104 0.0004 0.0171 | 2.11 | 10.283 | 29 |
| 183 | F 41 | −0.0101 −0.0121 −0.0123 | −1.78 | 15.545 | 29 |
| 184 | F 43 | −0.0094 0.0177 0.0000 | 1.73 | 8.218 | 5 |
| 185 | F 43 | −0.0104 0.0004 0.0171 | 2.03 | 10.137 | 23 |
| 186 | F 43 | −0.0101 −0.0121 −0.0123 | 2.16 | 10.384 | 29 |
| 187 | F 45 | −0.0094 0.0177 0.0000 | 1.81 | 10.633 | 16 |
| 188 | F 45 | −0.0104 0.0004 0.0171 | 2.77 | 15.437 | 45 |
| 189 | F 45 | −0.0101 −0.0121 −0.0123 | 4.63 | 23.804 | 41 |
| 190 | F 47 | −0.0094 0.0177 0.0000 | 2.06 | 8.591 | 14 |
| 191 | F 47 | −0.0104 0.0004 0.0171 | 1.45 | 5.046 | 21 |
| 192 | F 47 | −0.0101 −0.0121 −0.0123 | 1.55 | 8.271 | 39 |
| 193 | F 49 | −0.0094 0.0177 0.0000 | 3.04 | 15.344 | 16 |
| 194 | F 49 | −0.0104 0.0004 0.0171 | 1.88 | 10.030 | 29 |
| 195 | F 49 | −0.0101 −0.0121 −0.0123 | 0.55 | 2.796 | 21 |
| 196 | F 51 | −0.0094 0.0177 0.0000 | 1.47 | 8.273 | 28 |
| 197 | F 51 | −0.0104 0.0004 0.0171 | 2.37 | 11.404 | 20 |
| 198 | F 51 | −0.0101 −0.0121 −0.0123 | 1.33 | 7.234 | 21 |
| 199 | F 53 | −0.0094 0.0177 0.0000 | 2.26 | 9.981 | 16 |
| 200 | F 53 | −0.0104 0.0004 0.0171 | 4.05 | 17.764 | 33 |
| 201 | F 53 | −0.0101 −0.0121 −0.0123 | 4.16 | 21.111 | 22 |
| 202 | F 55 | −0.0094 0.0177 0.0000 | 1.54 | 7.504 | 16 |
| 203 | F 55 | −0.0104 0.0004 0.0171 | 0.74 | 4.687 | 31 |
| 204 | F 55 | −0.0101 −0.0121 −0.0123 | 3.02 | 14.263 | 16 |
| 205 | F 57 | −0.0094 0.0177 0.0000 | 2.35 | 10.980 | 30 |
| 206 | F 57 | −0.0104 0.0004 0.0171 | 1.28 | 8.061 | 36 |
| 207 | F 57 | −0.0101 −0.0121 −0.0123 | −0.05 | 3.501 | 35 |
| 208 | F 59 | −0.0094 0.0177 0.0000 | 2.48 | 11.209 | 38 |
| 209 | F 59 | −0.0104 0.0004 0.0171 | 2.52 | 13.358 | 17 |
| 210 | F 59 | −0.0101 −0.0121 −0.0123 | 0.74 | 4.019 | 25 |
| 211 | F 61 | −0.0094 0.0177 0.0000 | 2.50 | 13.670 | 55 |
| 212 | F 61 | −0.0104 0.0004 0.0171 | 2.38 | 11.338 | 19 |
| 213 | F 61 | −0.0101 −0.0121 −0.0123 | 0.56 | 2.596 | 5 |
| 214 | F 63 | −0.0094 0.0177 0.0000 | 0.91 | 6.254 | 34 |
| 215 | F 63 | −0.0104 0.0004 0.0171 | 2.07 | 12.841 | 23 |
| 216 | F 63 | −0.0101 −0.0121 −0.0123 | 1.31 | 5.895 | 5 |
| 218 | Ge 65 | −0.0104 0.0004 0.0171 | 7.12 | 35.620 | 31 |
| 219 | Ge 65 | −0.0101 −0.0121 −0.0123 | 8.70 | 44.568 | 38 |
| 220 | Ge 67 | −0.0094 0.0177 0.0000 | 8.42 | 42.878 | 19 |
| 221 | Ge 67 | −0.0104 0.0004 0.0171 | 6.19 | 42.368 | 20 |
| 222 | Ge 67 | −0.0101 −0.0121 −0.0123 | 6.01 | 29.558 | 50 |
| 223 | Sb 69 | −0.0094 0.0177 0.0000 | 10.04 | 50.004 | 37 |
| 224 | Sb 69 | −0.0104 0.0004 0.0171 | 10.39 | 52.016 | 21 |
| 225 | Sb 69 | −0.0101 −0.0121 −0.0123 | 9.60 | 50.706 | 35 |
| 226 | Sb 71 | −0.0094 0.0177 0.0000 | 10.20 | 50.782 | 29 |
| 227 | Sb 71 | −0.0104 0.0004 0.0171 | 9.16 | 50.208 | 26 |
| 228 | Sb 71 | −0.0101 −0.0121 −0.0123 | 9.10 | 44.662 | 81 |
| 229 | Sb 73 | −0.0094 0.0177 0.0000 | 9.47 | 47.716 | 23 |
| 230 | Sb 73 | −0.0104 0.0004 0.0171 | 7.82 | 52.288 | 28 |
| 231 | Sb 73 | −0.0101 −0.0121 −0.0123 | 10.35 | 50.681 | 5 |
| 232 | Bi 75 | −0.0094 0.0177 0.0000 | 2.17 | 12.368 | 41 |
| 233 | Bi 75 | −0.0104 0.0004 0.0171 | 1.79 | 10.961 | 51 |
| 234 | Bi 75 | −0.0101 −0.0121 −0.0123 | 3.14 | 13.749 | 19 |
| 236 | Bi 77 | −0.0104 0.0004 0.0171 | 2.53 | 12.542 | 26 |
| 237 | Bi 77 | −0.0101 −0.0121 −0.0123 | 2.32 | 12.827 | 53 |
| 238 | Bi 79 | −0.0094 0.0177 0.0000 | 2.67 | 12.347 | 15 |
| 239 | Bi 79 | −0.0104 0.0004 0.0171 | 2.19 | 10.887 | 15 |
| 240 | Bi 79 | −0.0101 −0.0121 −0.0123 | 2.56 | 13.279 | 5 |

## The run that the report quotes

```
DAV:  13    -0.937146616071E+03    0.48587E-03   -0.10648E-03  1056   0.706E-01    0.399E-01
DAV:  14    -0.937146564395E+03    0.51676E-04   -0.55463E-04  1304   0.324E-01    0.299E-01
DAV:  15    -0.937146704998E+03   -0.14060E-03   -0.15201E-03  1592   0.116E-01    0.260E-01
DAV:  16    -0.937146755110E+03   -0.50113E-04   -0.52981E-04  1432   0.119E-01    0.289E-01
DAV:  17    -0.937146769166E+03   -0.14056E-04   -0.14215E-04   912   0.449E-02    0.293E-01
DAV:  18    -0.937146772736E+03   -0.35701E-05   -0.34151E-05   824   0.313E-02    0.290E-01
DAV:  19    -0.937146774969E+03   -0.22323E-05   -0.11574E-05   800   0.198E-02
   1 F= -.93714677E+03 E0= -.93714677E+03  d E =-.129459-174
```

```
  FREE ENERGIE OF THE ION-ELECTRON SYSTEM (eV)
  ---------------------------------------------------
  free  energy   TOTEN  =      -937.14677497 eV

  energy  without entropy=     -937.14677497  energy(sigma->0) =     -937.14677497
 POSITION                                       TOTAL-FORCE (eV/Angst)
 -----------------------------------------------------------------------------------
      3.76963     -6.19447     -0.39268         0.001873      0.013420      0.006899
      7.75725      2.02475     -0.38406         0.002864     -0.003706      0.001264
      5.13042     -0.77331     -7.67739         0.053017     -0.147080     -0.120850
      8.22089     -0.54341      0.95140         0.015323     -0.000946     -0.003103
     11.01560      1.42436     -1.73808         0.003422      0.009879      0.006285
      7.02797     -6.79486     -1.74670         0.008484      0.004280      0.005997
      1.94427     -1.57828     -0.31122         0.103872     -0.020352      0.014534
     10.30275     -1.56967     -0.30398        -0.003398     -0.002048      0.000486
      8.86072     -2.19213      3.36382         0.007749      0.003725     -0.008287
      5.77025     -2.42202     -5.26498         0.007321     -0.002241     -0.009953
     10.82021     -0.34542      2.89317         0.000113      0.004275      0.008174
      7.72974     -0.57532     -5.73563         0.007437      0.001887      0.007625
      6.03754      4.18064      4.55528         0.002026     -0.004921      0.006865
      7.31793     -4.25986     -4.07490        -0.010015     -0.004546      0.000998
      8.49211      3.93714      2.52249        -0.002973      0.005330      0.006480
      9.77250     -4.50336     -6.10769        -0.005909      0.007161     -0.003801
      9.91858      4.68659      6.51541        -0.010918      0.001505      0.005709
     11.19897     -3.75392     -2.11477        -0.005170     -0.006100     -0.003705
     10.62453      4.79251      4.01251        -0.017596     -0.005912     -0.002432
     11.90492     -3.64799     -4.61768        -0.013765     -0.005201     -0.003878
      5.42064     -2.90392     -2.76394        -0.001686      0.007984      0.009170
     13.77913     -2.89531     -2.75670         0.003059      0.001321     -0.000543
      8.18127      2.41905      6.59844        -0.008553      0.006230     -0.010546
      5.09080      2.18916     -2.03035        -0.008352     -0.005063     -0.009892
      9.50776      1.81938      1.54732         0.006175     -0.002448      0.001903
      5.52013     -6.39984      1.53870         0.005948      0.002461      0.004947
      9.33818      4.01129      0.08536         0.019948     -0.005173      0.001832
      5.35056     -4.20793      0.07673         0.015730      0.009613     -0.004113
      4.51702      0.95322      1.70836         0.001147      0.003930     -0.008986
     12.87551      0.96183      1.71560        -0.001155      0.006855     -0.008418
      6.47711     -1.87345     -0.56175        -0.019529      0.004092      0.000155
     10.46473      6.34577     -0.55313         0.132948     -0.023600      0.005453
      7.29660      5.38795      6.70373         0.028377     -0.176114     -0.149451
      8.57699     -3.05255     -1.92645        -0.003517     -0.005640     -0.005175
      6.93432      4.24064      0.61544        -0.004198     -0.000309      0.007548
      2.94669     -3.97858      0.60681        -0.018970      0.016987      0.001687
      5.58005     -0.13501     -3.06284        -0.005013     -0.003606      0.010432
      8.67052      0.09489      5.56595        -0.008937      0.002240     -0.003391
     10.28338      7.54310      3.02270        -0.002899     -0.001190      0.003610
      6.29576     -0.67612      3.01408         0.001678     -0.000536     -0.001296
     12.67864     -1.67994      1.53022        -0.009366     -0.007982     -0.000069
      4.32015     -1.68855      1.52299        -0.008759     -0.011673     -0.009613
      4.57396     -0.05188     -0.72394         0.004055     -0.002594      0.008656
     12.93245     -0.04327     -0.71671        -0.001308      0.006826      0.001064
      9.65147      0.49136     -4.19245        -0.007445      0.005849      0.009846
     12.74194      0.72126      4.43635        -0.007089      0.005027      0.007001
      9.57885      2.16601      4.19398         0.013782      0.001836     -0.002824
      6.48838      1.93612     -4.43481         0.019184     -0.001675     -0.001753
      8.42799     -3.17803      0.70356        -0.010793     -0.005364      0.002864
     12.41562      5.04119      0.71218         0.016571     -0.302342      0.229463
      6.97460      1.51824      4.60061        -0.008742      0.005773     -0.001086
      8.25499     -6.92226     -4.02957        -0.010187      0.002762      0.003492
      4.19489      3.33923      2.78075         0.012236     -0.000796     -0.008349
     12.55337      3.34784      2.78799         0.010571      0.000356     -0.015041
      3.29806     -0.96181     -2.63749        -0.004996     -0.003864      0.015645
     11.65655     -0.95319     -2.63025        -0.005053      0.005580      0.009549
      8.19410      6.29912      4.13631        -0.007930     -0.021859      0.014106
      9.47449     -2.14138     -4.49388        -0.007433     -0.012144      0.005801
      8.93181      2.81157     -3.15415        -0.005343     -0.014077      0.007558
      4.94419     -5.40765     -3.16277        -0.007213     -0.010411      0.005213
     11.47523     -0.19329      6.85233         0.019250     -0.268858      0.214930
      8.38476     -0.42319     -1.77647        -0.000328     -0.001531      0.000637
      7.12363      1.91708      2.10316        -0.006747      0.010572      0.006022
      8.40403     -6.52342     -6.52702        -0.008041      0.015934      0.007863
      8.17224      2.95702      1.00337         0.004251      0.003107     -0.003565
      4.18462     -5.26220      0.99475         0.019532     -0.036476     -0.001041
     12.45455      0.66722     -2.28568         0.015150     -0.019331     -0.003230
      4.09607      0.65861     -2.29292         0.003802      0.013028     -0.016586
     12.75418     -0.39861      2.96190         0.017793      0.004497     -0.019887
      4.39569     -0.40723      2.95467         0.005403      0.002835     -0.008048
     12.37699      6.42768     -0.50199        -0.410237      0.947376     -0.141047
      8.37997     -1.77388     -0.51061         0.012090      0.000992      0.008262
      4.15152      4.39144      4.30084        -0.007814      0.017994     -0.003107
      5.43192     -4.04906     -4.32934         0.013645      0.010469      0.010331
      8.56862      3.97847      4.94568         0.027987     -0.015242     -0.036139
      9.84901     -4.46203     -3.68450         0.014903      0.010691      0.006613
      8.56221      0.46999      3.19817        -0.017888     -0.006540     -0.004100
      5.47175      0.24010     -5.43063        -0.029360     -0.013428     -0.057151
      4.07782     -2.43437     -0.82455         0.047213     -0.009487     -0.004835
     12.43630     -2.42576     -0.81732         0.028698      0.007729      0.002327
 -----------------------------------------------------------------------------------
    total drift:                               -0.040336      0.040433     -0.007954
```

## Frequencies at the wave vectors that the supercell holds, in THz

(0.500, 0.500, 0.500): 0.43 0.95 1.08 1.28 1.35 1.47 1.54 1.64 1.80 1.88 1.93 2.05 2.09 2.23 2.28 2.35 2.42 2.54 2.61 2.68 2.73 2.77 2.93 2.95 3.07 3.11 3.24 3.37 3.47 3.53 3.66 3.77 3.86 3.98 4.31 4.37 4.79 4.84 5.03 5.12 5.27 5.39 5.52 5.54 5.71 5.76 5.81 5.91 5.95 6.00 6.28 6.43 6.55 7.07 7.35 7.48 7.55 7.63 7.67 7.70 7.81 7.89 7.93 8.02 8.13 8.21 8.26 8.35 8.46 8.52 8.67 8.82 8.88 9.06 9.11 9.34 9.40 9.47 9.55 9.76 10.00 10.27 10.52 10.72 10.91 11.15 11.31 11.41 12.06 12.52 13.22 13.32 13.92 14.19 15.04 15.21 15.41 15.66 15.95 16.20 16.43 16.85 17.08 17.26 17.61 17.71 18.11 18.30 18.58 18.62 19.17 19.48 19.92 20.91 21.07 21.31 21.48 21.84 21.97 22.35

Further known sources of error: the electrons' incomplete convergence.
